# Thermoelectric transport: Na2Cu4TeCl8, polymorph S4

The nominal charges in Na2Cu4TeCl8 are Na +1, Cu +2, Te -2 and Cl -1.

Seebeck coefficient from the bands alone at 300 K, by net doping, for S4 with a gap of 2.47 eV, in μV/K (VASP, r²SCAN without spin–orbit coupling; BoltzTraP2; ± is the largest change with a tenth of the k-points left out)
| State | Carriers | 10¹⁸ per cm³ | 10¹⁹ | 10²⁰ | 10¹⁹, with the rate following the density of states |
| --- | --- | --- | --- | --- | --- |
| S4 | holes (too heavy for band transport) | +687 | +488 ± 1 | +288 | +488 |
| S4 | electrons | −622 | −425 ± 1 | −231 | −375 |

No power factor or zT
Neither is given for holes and electrons, since their scattering wasn't calculated.
